# A search for the first reaction for S12: Sr4Cu8Si5Se3O24

Its self-consistent runs, the preliminary ones and those for corrections included. Energies and band edges depend on the cutoff and k-points, and different programs and functionals share no zero
| Program | Functional | Cutoff (eV) | Cell | Å³/atom | k-points | Energy (eV) | Pressure (GPa) | Largest force (eV/Å) |
| --- | --- | --- | --- | --- | --- | --- | --- | --- |
| VASP | r2scan+rvv10 (spin) | 500 | Cu2O2 | 10.677 | 42 | −35.73753 |  | 0.0055 |
| VASP | r2scan+rvv10 (spin) | 600 | Cu2O2 | 10.638 | 57 | −35.72753 | −0.049 | 0.0028 |
| VASP | r2scan+rvv10 | 500 | Cu2O2 | 10.638 | 86 | −35.61277 |  | 0.0047 |
| VASP | r2scan+rvv10 (spin) | 500 | Cu2O2 | 10.638 | 86 | −35.73979 |  | 0.0046 |
| VASP | r2scan+rvv10 (spin) | 500 | Cu2O2 | 10.638 | 86 | −35.78829 |  | 0.0045 |
| VASP | r2scan+rvv10 (spin) | 500 | Cu4O4 | 10.638 | 48 | −71.57899 |  | 0.0021 |
| VASP | r2scan+rvv10 (spin) | 500 | Cu4O4 | 10.638 | 48 | −71.57279 |  | 0.0023 |
| VASP | r2scan+rvv10 (spin) | 500 | Cu4O4 | 10.638 | 50 | −71.60525 |  | 0.1669 |
| VASP | r2scan+rvv10 (spin) | 500 | Cu2O2 | 10.638 | 95 | −35.73916 |  | 0.0037 |
| VASP | r2scan+rvv10 (spin) | 500 | Cu8O8 | 10.638 | 24 | −143.19534 |  | 0.0030 |
| VASP | r2scan+rvv10 (spin) | 500 | Cu4O4 | 10.638 | 44 | −71.63954 |  | 0.0031 |
| VASP | r2scan+rvv10 (spin) | 500 | Cu2O2 | 10.638 | 88 | −35.73871 |  | 0.0046 |
| VASP | r2scan+rvv10 (spin) | 600 | Cu4O4 | 10.655 | 21 | −71.61344 | 0.154 | 0.0060 |
| VASP | r2scan+rvv10 | 600 | Cu2O2 | 10.624 | 57 | −35.60777 | −0.078 | 0.0116 |
| VASP | r2scan+rvv10 (spin) | 600 | Cu4O4 | 10.655 | 58 | −71.61342 | −0.013 | 0.0072 |
| VASP | r2scan+rvv10 | 600 | Cu2O2 | 10.624 | 728 | −35.60752 | −0.036 | 0.0120 |
| VASP | r2scan+rvv10 (spin) | 500 | Cu6Se4 | 17.336 | 8 | −121.78538 |  | 0.0428 |
| VASP | r2scan+rvv10 (spin) | 600 | Cu6Se4 | 17.065 | 12 | −121.77537 | 0.051 | 0.0055 |
| VASP | r2scan+rvv10 | 500 | Cu6Se4 | 17.065 | 26 | −121.79115 |  | 0.0293 |
| VASP | r2scan+rvv10 (spin) | 500 | Cu6Se4 | 17.065 | 26 | −121.79847 |  | 0.0218 |
| VASP | r2scan+rvv10 (spin) | 600 | Cu6Se4 | 17.065 | 42 | −121.77270 | −0.048 | 0.0100 |
| VASP | r2scan+rvv10 (spin) | 500 | Si3O6 | 12.652 | 13 | −88.07432 |  | 0.0494 |
| VASP | r2scan+rvv10 | 600 | Si3O6 | 12.206 | 7 | −88.09408 | −0.076 | 0.0245 |
| VASP | r2scan+rvv10 | 600 | Si3O6 | 12.206 | 27 | −88.09413 | −0.072 | 0.0242 |
| VASP | r2scan+rvv10 (spin) | 500 | Sr2Se2O6 | 15.346 | 14 | −123.10687 |  | 0.1273 |
| VASP | r2scan+rvv10 | 600 | Sr2Se2O6 | 15.009 | 11 | −123.12702 | −0.009 | 0.0089 |
| VASP | r2scan+rvv10 | 600 | Sr2Se2O6 | 15.009 | 48 | −123.12686 | −0.021 | 0.0090 |
| VASP | r2scan+rvv10 (spin) | 500 | Sr6Si6O18 | 14.964 | 6 | −372.47990 |  | 0.1461 |
| VASP | r2scan+rvv10 | 600 | Sr6Si6O18 | 14.727 | 6 | −372.52200 | −0.017 | 0.0050 |
| VASP | r2scan+rvv10 | 600 | Sr6Si6O18 | 14.727 | 20 | −372.52221 | −0.023 | 0.0053 |
| VASP | r2scan+rvv10 | 600 | C1O2 | 650.000 | 1 | −25.19197 | −0.000 | 0.0070 |
| VASP | r2scan+rvv10 | 600 | C1O2 | 650.000 | 1 | −25.19197 | −0.000 | 0.0072 |
| VASP | r2scan+rvv10 (spin) | 500 | C4O8 | 17.268 | 4 | −101.83379 |  | 0.3835 |
| VASP | r2scan+rvv10 | 600 | C4O8 | 13.412 | 4 | −102.13509 | −0.075 | 0.0238 |
| VASP | r2scan+rvv10 | 600 | C4O8 | 13.446 | 4 | −102.13466 | −0.008 | 0.0006 |
| VASP | r2scan+rvv10 | 600 | C4O8 | 13.446 | 15 | −102.13500 | −0.185 | 0.0004 |
| VASP | r2scan+rvv10 (spin) | 500 | C4O8 | 14.733 | 6 | −102.00402 |  | 0.3249 |
| VASP | r2scan+rvv10 | 600 | C4O8 | 13.441 | 4 | −102.13432 | −0.039 | 0.0099 |
| VASP | r2scan+rvv10 | 600 | C4O8 | 13.441 | 15 | −102.13514 | −0.208 | 0.0097 |
| VASP | r2scan+rvv10 (spin) | 500 | C2O4 | 14.759 | 18 | −50.96311 |  | 0.3321 |
| VASP | r2scan+rvv10 | 600 | C2O4 | 13.429 | 15 | −51.01568 | −0.078 | 0.0307 |
| VASP | r2scan+rvv10 | 600 | C2O4 | 13.429 | 60 | −51.01582 | −0.233 | 0.0301 |
| VASP | r2scan+rvv10 (spin) | 500 | Cu4Se4 | 19.697 | 7 | −100.33970 |  | 0.0917 |
| VASP | r2scan+rvv10 | 600 | Cu4Se4 | 19.409 | 14 | −100.39428 | 0.002 | 0.0152 |
| VASP | r2scan+rvv10 (spin) | 500 | Cu4Se4 | 19.409 | 25 | −100.38199 |  | 0.0774 |
| VASP | r2scan+rvv10 | 500 | Cu4Se4 | 19.409 | 25 | −100.38199 |  | 0.0779 |
| VASP | r2scan+rvv10 | 600 | Cu4Se4 | 19.409 | 50 | −100.36424 | 0.090 | 0.0505 |
| VASP | r2scan+rvv10 (spin) | 500 | Sr4C4O12 | 12.900 | 10 | −236.97039 |  | 0.2003 |
| VASP | r2scan+rvv10 | 600 | Sr4C4O12 | 12.672 | 8 | −237.03718 | 0.018 | 0.0064 |
| VASP | r2scan+rvv10 | 600 | Sr4C4O12 | 12.672 | 24 | −237.03838 | −0.061 | 0.0082 |
